# A comparison of methods: LuTa3SeBr22 (part 2 of 2)

The nominal charges in LuTa3SeBr22 are Lu +3, Ta +5, Se +4 and Br -1.

VASP's OUTCAR for polymorph S208, relaxed in r2SCAN+D3(BJ)
  FREE ENERGIE OF THE ION-ELECTRON SYSTEM (eV)
  ---------------------------------------------------
  free  energy   TOTEN  =     -1056.69117209 eV
  energy  without entropy=    -1056.69117209  energy(sigma->0) =    -1056.69117209
 Edisp (eV)   -5.81976
  in kB      -0.37375    -0.57228    -0.52326     0.01088     0.00082     0.03841
  external pressure =       -0.49 kB  Pullay stress =        0.00 kB
 VOLUME and BASIS-vectors are now :
 -----------------------------------------------------------------------------
  energy-cutoff  :      600.00
  volume of cell :     1861.75
      direct lattice vectors                 reciprocal lattice vectors
     9.748416080  0.000903388  0.004905369     0.102586019 -0.002196846 -0.010033265
     0.280673033 13.116765103 -0.002230529    -0.000006206  0.076238152 -0.001706627
     1.431068372  0.326064422 14.560693853    -0.000034561  0.000012419  0.068681165
  length of vectors
     9.748417356 13.119767875 14.634482573     0.103098904  0.076257252  0.068681174

VASP's OUTCAR for polymorph S208, relaxed in r2SCAN+D4
  FREE ENERGIE OF THE ION-ELECTRON SYSTEM (eV)
  ---------------------------------------------------
  free  energy   TOTEN  =     -1055.24346273 eV
  energy  without entropy=    -1055.24346273  energy(sigma->0) =    -1055.24346273
  Edisp (eV):   -4.28617
  in kB      -0.21111    -0.41424    -0.34876     0.02612     0.00954     0.05784
  external pressure =       -0.32 kB  Pullay stress =        0.00 kB
 VOLUME and BASIS-vectors are now :
 -----------------------------------------------------------------------------
  energy-cutoff  :      600.00
  volume of cell :     1894.24
      direct lattice vectors                 reciprocal lattice vectors
     9.804910611  0.000468134  0.013239639     0.102003401 -0.002181570 -0.010061108
     0.281707438 13.190992772 -0.004170305    -0.000001345  0.075808802 -0.001684197
     1.451732692  0.325443781 14.647660286    -0.000092199  0.000023555  0.068278903
  length of vectors
     9.804919561 13.194001166 14.723022561     0.102521602  0.075827508  0.068278970

VASP's OUTCAR for polymorph S208, relaxed in r2SCAN+rVV10
  FREE ENERGIE OF THE ION-ELECTRON SYSTEM (eV)
  ---------------------------------------------------
  free  energy   TOTEN  =     -1036.56059174 eV
  energy  without entropy=    -1036.56059174  energy(sigma->0) =    -1036.56059174
  in kB      -0.49412    -0.66831    -0.70026     0.04535    -0.01064     0.08232
  external pressure =       -0.62 kB  Pullay stress =        0.00 kB
 VOLUME and BASIS-vectors are now :
 -----------------------------------------------------------------------------
  energy-cutoff  :      600.00
  volume of cell :     1835.65
      direct lattice vectors                 reciprocal lattice vectors
     9.710625922  0.004035916  0.016707811     0.102997832 -0.002167688 -0.009855697
     0.272982184 13.054475180 -0.018410935    -0.000028669  0.076600087 -0.001840680
     1.393145389  0.348532918 14.482530968    -0.000118860  0.000099879  0.069057735
  length of vectors
     9.710641134 13.057342013 14.553557383     0.103491000  0.076622205  0.069057909

VASP's OUTCAR for polymorph S306, relaxed in r2SCAN+D3(BJ)
  FREE ENERGIE OF THE ION-ELECTRON SYSTEM (eV)
  ---------------------------------------------------
  free  energy   TOTEN  =     -1056.58014606 eV
  energy  without entropy=    -1056.58014606  energy(sigma->0) =    -1056.58014606
 Edisp (eV)   -5.83831
  in kB      -0.71496    -0.39326    -0.31130     0.05489    -0.03322     0.01785
  external pressure =       -0.47 kB  Pullay stress =        0.00 kB
 VOLUME and BASIS-vectors are now :
 -----------------------------------------------------------------------------
  energy-cutoff  :      600.00
  volume of cell :     1853.68
      direct lattice vectors                 reciprocal lattice vectors
     7.061170468 -0.001394384  0.003323819     0.141623138 -0.029340098 -0.019866527
     3.370986418 16.269250538  0.003436307     0.000018058  0.061464561 -0.012576833
     2.947527901  3.301060361 16.136927933    -0.000029175 -0.000007045  0.061976434
  length of vectors
     7.061171388 16.614814904 16.732763171     0.145988471  0.062738101  0.061976441

VASP's OUTCAR for polymorph S306, relaxed in r2SCAN+D4
  FREE ENERGIE OF THE ION-ELECTRON SYSTEM (eV)
  ---------------------------------------------------
  free  energy   TOTEN  =     -1055.13017014 eV
  energy  without entropy=    -1055.13017014  energy(sigma->0) =    -1055.13017014
  Edisp (eV):   -4.30099
  in kB      -0.57697    -0.19587    -0.08395     0.04821    -0.03753     0.02766
  external pressure =       -0.29 kB  Pullay stress =        0.00 kB
 VOLUME and BASIS-vectors are now :
 -----------------------------------------------------------------------------
  energy-cutoff  :      600.00
  volume of cell :     1885.66
      direct lattice vectors                 reciprocal lattice vectors
     7.087160124 -0.003651130  0.007509783     0.141106225 -0.029117654 -0.019803938
     3.378217136 16.367475016  0.005301493     0.000044702  0.061091596 -0.012484292
     2.966832708  3.320127004 16.257587740    -0.000065195 -0.000006471  0.061522959
  length of vectors
     7.087165043 16.712468924 16.856289591     0.145433835  0.062354171  0.061522994

VASP's OUTCAR for polymorph S306, relaxed in r2SCAN+rVV10
  FREE ENERGIE OF THE ION-ELECTRON SYSTEM (eV)
  ---------------------------------------------------
  free  energy   TOTEN  =     -1036.42493640 eV
  energy  without entropy=    -1036.42493640  energy(sigma->0) =    -1036.42493640
  in kB      -0.81755    -0.49009    -0.42279     0.04756     0.01584    -0.01330
  external pressure =       -0.58 kB  Pullay stress =        0.00 kB
 VOLUME and BASIS-vectors are now :
 -----------------------------------------------------------------------------
  energy-cutoff  :      600.00
  volume of cell :     1827.87
      direct lattice vectors                 reciprocal lattice vectors
     7.041073278 -0.001644906 -0.001610108     0.142012335 -0.029549967 -0.019960537
     3.368371147 16.187336083  0.000751733     0.000011541  0.061774873 -0.012641407
     2.936671805  3.281028064 16.036108919     0.000014258 -0.000005863  0.062357856
  length of vectors
     7.041073654 16.534079177 16.629671546     0.146421060  0.063055057  0.062357858

VASP's OUTCAR for polymorph S1132, relaxed in r2SCAN+D3(BJ)
  FREE ENERGIE OF THE ION-ELECTRON SYSTEM (eV)
  ---------------------------------------------------
  free  energy   TOTEN  =     -1055.98490058 eV
  energy  without entropy=    -1055.98490058  energy(sigma->0) =    -1055.98490058
 Edisp (eV)   -5.72217
  in kB      -0.35711    -0.06964    -0.55634     0.00000     0.00000     0.08937
  external pressure =       -0.33 kB  Pullay stress =        0.00 kB
 VOLUME and BASIS-vectors are now :
 -----------------------------------------------------------------------------
  energy-cutoff  :      600.00
  volume of cell :     1893.06
      direct lattice vectors                 reciprocal lattice vectors
    -0.000000000-10.017429434  0.000000000     0.000000000 -0.099826009  0.000000000
   -13.166093713 -0.000000000  0.043061897    -0.075888520  0.000000000  0.019614553
    -3.706699538 -0.000000000-14.341185722    -0.000227868  0.000000000 -0.069670345
  length of vectors
    10.017429434 13.166164133 14.812468713     0.099826009  0.078382384  0.069670718

VASP's OUTCAR for polymorph S1132, relaxed in r2SCAN+D4
  FREE ENERGIE OF THE ION-ELECTRON SYSTEM (eV)
  ---------------------------------------------------
  free  energy   TOTEN  =     -1054.58233300 eV
  energy  without entropy=    -1054.58233300  energy(sigma->0) =    -1054.58233300
  Edisp (eV):   -4.22086
  in kB      -0.26460    -0.31378    -0.35657     0.00000     0.00000    -0.05133
  external pressure =       -0.31 kB  Pullay stress =        0.00 kB
 VOLUME and BASIS-vectors are now :
 -----------------------------------------------------------------------------
  energy-cutoff  :      600.00
  volume of cell :     1925.52
      direct lattice vectors                 reciprocal lattice vectors
     0.000000000-10.116583839  0.000000000     0.000000000 -0.098847597  0.000000000
   -13.282959796 -0.000000000 -0.059989858    -0.075373722  0.000000000  0.019772078
    -3.763286592 -0.000000000-14.346135610     0.000315183  0.000000000 -0.069787861
  length of vectors
    10.116583839 13.283095262 14.831518227     0.098847597  0.077923893  0.069788573

VASP's OUTCAR for polymorph S1132, relaxed in r2SCAN+rVV10
  FREE ENERGIE OF THE ION-ELECTRON SYSTEM (eV)
  ---------------------------------------------------
  free  energy   TOTEN  =     -1035.79311816 eV
  energy  without entropy=    -1035.79311816  energy(sigma->0) =    -1035.79311816
  in kB      -0.00391    -0.08284     0.00864     0.00000     0.00000    -0.03403
  external pressure =       -0.03 kB  Pullay stress =        0.00 kB
 VOLUME and BASIS-vectors are now :
 -----------------------------------------------------------------------------
  energy-cutoff  :      600.00
  volume of cell :     1855.56
      direct lattice vectors                 reciprocal lattice vectors
     0.000000000 -9.990896730 -0.000000000     0.000000000 -0.100091116  0.000000000
   -13.063020539  0.000000000 -0.057095020    -0.076638153 -0.000000000  0.019717496
    -3.662040895  0.000000000-14.233656054     0.000307416  0.000000000 -0.070335110
  length of vectors
     9.990896730 13.063145313 14.697193888     0.100091116  0.079133976  0.070335782

VASP's OUTCAR for TaBr5, relaxed in r2SCAN+D3(BJ)
  FREE ENERGIE OF THE ION-ELECTRON SYSTEM (eV)
  ---------------------------------------------------
  free  energy   TOTEN  =      -996.61037030 eV
  energy  without entropy=     -996.61037030  energy(sigma->0) =     -996.61037030
 Edisp (eV)   -5.72433
  in kB      -0.86202    -0.61287    -0.75187     0.00000     0.00000     0.00000
  external pressure =       -0.74 kB  Pullay stress =        0.00 kB
 VOLUME and BASIS-vectors are now :
 -----------------------------------------------------------------------------
  energy-cutoff  :      600.00
  volume of cell :     1512.70
      direct lattice vectors                 reciprocal lattice vectors
     0.000000000  0.000000000  6.200349796     0.000000000  0.000000000  0.161281223
    13.003642640  0.000000000  0.000000000     0.076901529  0.000000000  0.000000000
     0.000000000 18.761664042  0.000000000     0.000000000  0.053300176  0.000000000
  length of vectors
     6.200349796 13.003642640 18.761664042     0.161281223  0.076901529  0.053300176

VASP's OUTCAR for TaBr5, relaxed in r2SCAN+D4
  FREE ENERGIE OF THE ION-ELECTRON SYSTEM (eV)
  ---------------------------------------------------
  free  energy   TOTEN  =      -995.03847614 eV
  energy  without entropy=     -995.03847614  energy(sigma->0) =     -995.03847614
  Edisp (eV):   -4.06683
  in kB      -0.58523    -0.45097    -0.50432     0.00000     0.00000    -0.00000
  external pressure =       -0.51 kB  Pullay stress =        0.00 kB
 VOLUME and BASIS-vectors are now :
 -----------------------------------------------------------------------------
  energy-cutoff  :      600.00
  volume of cell :     1541.43
      direct lattice vectors                 reciprocal lattice vectors
     0.000000000  0.000000000  6.247087625     0.000000000  0.000000000  0.160074592
    13.093484900  0.000000000  0.000000000     0.076373861  0.000000000  0.000000000
     0.000000000 18.844758986  0.000000000     0.000000000  0.053065152  0.000000000
  length of vectors
     6.247087625 13.093484900 18.844758986     0.160074592  0.076373861  0.053065152

VASP's OUTCAR for TaBr5, relaxed in r2SCAN+rVV10
  FREE ENERGIE OF THE ION-ELECTRON SYSTEM (eV)
  ---------------------------------------------------
  free  energy   TOTEN  =      -979.00395593 eV
  energy  without entropy=     -979.00395593  energy(sigma->0) =     -979.00395593
  in kB      -1.02476    -0.88750    -0.68865     0.00000     0.00000     0.00000
  external pressure =       -0.87 kB  Pullay stress =        0.00 kB
 VOLUME and BASIS-vectors are now :
 -----------------------------------------------------------------------------
  energy-cutoff  :      600.00
  volume of cell :     1490.64
      direct lattice vectors                 reciprocal lattice vectors
     0.000000000  0.000000000  6.158297117     0.000000000  0.000000000  0.162382552
    12.950203455  0.000000000  0.000000000     0.077218864  0.000000000  0.000000000
     0.000000000 18.691149133  0.000000000     0.000000000  0.053501258  0.000000000
  length of vectors
     6.158297117 12.950203455 18.691149133     0.162382552  0.077218864  0.053501258

VASP's OUTCAR for LuBr3, relaxed in r2SCAN+D3(BJ)
  FREE ENERGIE OF THE ION-ELECTRON SYSTEM (eV)
  ---------------------------------------------------
  free  energy   TOTEN  =      -173.33607919 eV
  energy  without entropy=     -173.33607919  energy(sigma->0) =     -173.33607919
 Edisp (eV)   -0.90905
  in kB      -0.53490    -0.53084    -0.54662     0.00000     0.00000    -0.00440
  external pressure =       -0.54 kB  Pullay stress =        0.00 kB
 VOLUME and BASIS-vectors are now :
 -----------------------------------------------------------------------------
  energy-cutoff  :      600.00
  volume of cell :      266.24
      direct lattice vectors                 reciprocal lattice vectors
    -2.296001735 -0.000000000  6.399247446    -0.000007162  0.000000000  0.156265805
     3.468319005 -5.997648415  0.000158966     0.144159686 -0.083366007  0.051723408
     3.468319005  5.997648415  0.000158966     0.144159686  0.083366007  0.051723408
  length of vectors
     6.798675742  6.928277077  6.928277077     0.156265805  0.174376653  0.174376653

VASP's OUTCAR for LuBr3, relaxed in r2SCAN+D4
  FREE ENERGIE OF THE ION-ELECTRON SYSTEM (eV)
  ---------------------------------------------------
  free  energy   TOTEN  =      -173.07156365 eV
  energy  without entropy=     -173.07156365  energy(sigma->0) =     -173.07156365
  Edisp (eV):   -0.63043
  in kB      -0.32926    -0.32370    -0.28625     0.00000     0.00000     0.00970
  external pressure =       -0.31 kB  Pullay stress =        0.00 kB
 VOLUME and BASIS-vectors are now :
 -----------------------------------------------------------------------------
  energy-cutoff  :      600.00
  volume of cell :      271.07
      direct lattice vectors                 reciprocal lattice vectors
    -2.300894447 -0.000000000  6.462603871    -0.000104406  0.000000000  0.154699219
     3.481796349 -6.021925554  0.002349847     0.143569536 -0.083029920  0.051115364
     3.481796349  6.021925554  0.002349847     0.143569536  0.083029920  0.051115364
  length of vectors
     6.859982803  6.956040448  6.956040448     0.154699255  0.173548148  0.173548148

VASP's OUTCAR for LuBr3, relaxed in r2SCAN+rVV10
  FREE ENERGIE OF THE ION-ELECTRON SYSTEM (eV)
  ---------------------------------------------------
  free  energy   TOTEN  =      -169.54976902 eV
  energy  without entropy=     -169.54976902  energy(sigma->0) =     -169.54976902
  in kB      -0.56184    -0.57037    -0.55961     0.00000     0.00000    -0.00568
  external pressure =       -0.56 kB  Pullay stress =        0.00 kB
 VOLUME and BASIS-vectors are now :
 -----------------------------------------------------------------------------
  energy-cutoff  :      600.00
  volume of cell :      263.35
      direct lattice vectors                 reciprocal lattice vectors
    -2.295866157 -0.000000000  6.361124106    -0.000141498  0.000000000  0.157153849
     3.459020181 -5.982395113  0.003114436     0.144502646 -0.083578565  0.052154105
     3.459020181  5.982395113  0.003114436     0.144502646  0.083578565  0.052154105
  length of vectors
     6.762758409  6.910418337  6.910418337     0.157153913  0.174889800  0.174889800

VASP's OUTCAR for TaSeBr9, relaxed in r2SCAN+D3(BJ)
  FREE ENERGIE OF THE ION-ELECTRON SYSTEM (eV)
  ---------------------------------------------------
  free  energy   TOTEN  =      -386.67996596 eV
  energy  without entropy=     -386.67996596  energy(sigma->0) =     -386.67996596
 Edisp (eV)   -2.47256
  in kB      -0.27840    -3.53730     0.12700     0.00000     0.00000     0.15430
  external pressure =       -1.23 kB  Pullay stress =        0.00 kB
 VOLUME and BASIS-vectors are now :
 -----------------------------------------------------------------------------
  energy-cutoff  :      600.00
  volume of cell :      713.31
      direct lattice vectors                 reciprocal lattice vectors
    -6.560815015  0.000000000  0.001210306    -0.152426768 -0.000000000 -0.036212698
     2.248989258 -0.000000000 -9.466463003    -0.000019488 -0.000000000 -0.105640705
     0.000000000-11.485583381  0.000000000     0.000000000 -0.087065669  0.000000000
  length of vectors
     6.560815127  9.729947300 11.485583381     0.156669330  0.105640707  0.087065669

VASP's OUTCAR for TaSeBr9, relaxed in r2SCAN+D4
  FREE ENERGIE OF THE ION-ELECTRON SYSTEM (eV)
  ---------------------------------------------------
  free  energy   TOTEN  =      -386.14267063 eV
  energy  without entropy=     -386.14267063  energy(sigma->0) =     -386.14267063
  Edisp (eV):   -1.90582
  in kB      -0.29089    -2.90648     0.04840     0.00000     0.00000     0.17221
  external pressure =       -1.05 kB  Pullay stress =        0.00 kB
 VOLUME and BASIS-vectors are now :
 -----------------------------------------------------------------------------
  energy-cutoff  :      600.00
  volume of cell :      728.16
      direct lattice vectors                 reciprocal lattice vectors
    -6.614637402  0.000000000 -0.000437851    -0.151177488  0.000000000 -0.035938495
     2.265044723  0.000000000 -9.528049808     0.000006947  0.000000000 -0.104951620
     0.000000000-11.553330009  0.000000000     0.000000000 -0.086555132  0.000000000
  length of vectors
     6.614637417  9.793577526 11.553330009     0.155390502  0.104951620  0.086555132

VASP's OUTCAR for TaSeBr9, relaxed in r2SCAN+rVV10
  FREE ENERGIE OF THE ION-ELECTRON SYSTEM (eV)
  ---------------------------------------------------
  free  energy   TOTEN  =      -379.26616504 eV
  energy  without entropy=     -379.26616504  energy(sigma->0) =     -379.26616504
  in kB      -0.46025    -4.35545     0.06746     0.00000     0.00000     0.18551
  external pressure =       -1.58 kB  Pullay stress =        0.00 kB
 VOLUME and BASIS-vectors are now :
 -----------------------------------------------------------------------------
  energy-cutoff  :      600.00
  volume of cell :      703.58
      direct lattice vectors                 reciprocal lattice vectors
    -6.523322188 -0.000000000  0.021285676    -0.153413137 -0.000000000 -0.035860619
     2.203660723  0.000000000 -9.427347120    -0.000346386 -0.000000000 -0.106155348
     0.000000000-11.449515170  0.000000000     0.000000000 -0.087339943  0.000000000
  length of vectors
     6.523356915  9.681476866 11.449515170     0.157548642  0.106155913  0.087339943

VASP's OUTCAR for TaBr5 gas, relaxed in r2SCAN+D3(BJ)
  FREE ENERGIE OF THE ION-ELECTRON SYSTEM (eV)
  ---------------------------------------------------
  free  energy   TOTEN  =      -123.54857376 eV
  energy  without entropy=     -123.54857376  energy(sigma->0) =     -123.54857376
 Edisp (eV)   -0.11526
  in kB      -0.01661    -0.01677    -0.01650    -0.00044     0.00004     0.00040
  external pressure =       -0.02 kB  Pullay stress =        0.00 kB
 VOLUME and BASIS-vectors are now :
 -----------------------------------------------------------------------------
  energy-cutoff  :      600.00
  volume of cell :     3377.12
      direct lattice vectors                 reciprocal lattice vectors
    14.531240000  0.000000000  0.000000000     0.068817252 -0.000000000 -0.000000000
     0.000000000 15.059230000  0.000000000     0.000000000  0.066404458 -0.000000000
     0.000000000  0.000000000 15.432690000     0.000000000 -0.000000000  0.064797517
  length of vectors
    14.531240000 15.059230000 15.432690000     0.068817252  0.066404458  0.064797517

VASP's OUTCAR for TaBr5 gas, relaxed in r2SCAN+D4
  FREE ENERGIE OF THE ION-ELECTRON SYSTEM (eV)
  ---------------------------------------------------
  free  energy   TOTEN  =      -123.51828908 eV
  energy  without entropy=     -123.51828908  energy(sigma->0) =     -123.51828908
  Edisp (eV):   -0.08497
  in kB      -0.01613    -0.01638    -0.01613    -0.00043     0.00003     0.00041
  external pressure =       -0.02 kB  Pullay stress =        0.00 kB
 VOLUME and BASIS-vectors are now :
 -----------------------------------------------------------------------------
  energy-cutoff  :      600.00
  volume of cell :     3377.12
      direct lattice vectors                 reciprocal lattice vectors
    14.531240000  0.000000000  0.000000000     0.068817252 -0.000000000 -0.000000000
     0.000000000 15.059230000  0.000000000     0.000000000  0.066404458 -0.000000000
     0.000000000  0.000000000 15.432690000     0.000000000 -0.000000000  0.064797517
  length of vectors
    14.531240000 15.059230000 15.432690000     0.068817252  0.066404458  0.064797517

VASP's OUTCAR for TaBr5 gas, relaxed in r2SCAN+rVV10
  FREE ENERGIE OF THE ION-ELECTRON SYSTEM (eV)
  ---------------------------------------------------
  free  energy   TOTEN  =      -121.31222954 eV
  energy  without entropy=     -121.31222954  energy(sigma->0) =     -121.31222954
  in kB      -0.01074    -0.00976    -0.01157     0.00236    -0.00272    -0.00095
  external pressure =       -0.01 kB  Pullay stress =        0.00 kB
 VOLUME and BASIS-vectors are now :
 -----------------------------------------------------------------------------
  energy-cutoff  :      600.00
  volume of cell :     3377.12
      direct lattice vectors                 reciprocal lattice vectors
    14.531240000 -0.000000000 -0.000000000     0.068817252 -0.000000000 -0.000000000
     0.000000000 15.059230000  0.000000000     0.000000000  0.066404458 -0.000000000
     0.000000000  0.000000000 15.432690000     0.000000000 -0.000000000  0.064797517
  length of vectors
    14.531240000 15.059230000 15.432690000     0.068817252  0.066404458  0.064797517

VASP's OUTCAR for Br2 gas, relaxed in r2SCAN+D3(BJ)
  FREE ENERGIE OF THE ION-ELECTRON SYSTEM (eV)
  ---------------------------------------------------
  free  energy   TOTEN  =       -26.17128034 eV
  energy  without entropy=      -26.17128034  energy(sigma->0) =      -26.17128034
 Edisp (eV)   -0.00913
  in kB       0.00141     0.00018    -0.00228     0.00012    -0.00093     0.00048
  external pressure =       -0.00 kB  Pullay stress =        0.00 kB
 VOLUME and BASIS-vectors are now :
 -----------------------------------------------------------------------------
  energy-cutoff  :      600.00
  volume of cell :     1939.17
      direct lattice vectors                 reciprocal lattice vectors
    12.129760000  0.000000000  0.000000000     0.082441862 -0.000000000 -0.000000000
     0.000000000 12.331460000 -0.000000000    -0.000000000  0.081093399  0.000000000
     0.000000000 -0.000000000 12.964280000    -0.000000000  0.000000000  0.077135020
  length of vectors
    12.129760000 12.331460000 12.964280000     0.082441862  0.081093399  0.077135020

VASP's OUTCAR for Br2 gas, relaxed in r2SCAN+D4
  FREE ENERGIE OF THE ION-ELECTRON SYSTEM (eV)
  ---------------------------------------------------
  free  energy   TOTEN  =       -26.17000990 eV
  energy  without entropy=      -26.17000990  energy(sigma->0) =      -26.17000990
  Edisp (eV):   -0.00786
  in kB       0.00147     0.00021    -0.00237     0.00011    -0.00091     0.00046
  external pressure =       -0.00 kB  Pullay stress =        0.00 kB
 VOLUME and BASIS-vectors are now :
 -----------------------------------------------------------------------------
  energy-cutoff  :      600.00
  volume of cell :     1939.17
      direct lattice vectors                 reciprocal lattice vectors
    12.129760000  0.000000000  0.000000000     0.082441862 -0.000000000 -0.000000000
     0.000000000 12.331460000 -0.000000000    -0.000000000  0.081093399  0.000000000
     0.000000000 -0.000000000 12.964280000    -0.000000000  0.000000000  0.077135020
  length of vectors
    12.129760000 12.331460000 12.964280000     0.082441862  0.081093399  0.077135020

VASP's OUTCAR for Br2 gas, relaxed in r2SCAN+rVV10
  FREE ENERGIE OF THE ION-ELECTRON SYSTEM (eV)
  ---------------------------------------------------
  free  energy   TOTEN  =       -25.52657119 eV
  energy  without entropy=      -25.52657119  energy(sigma->0) =      -25.52657119
  in kB       0.00207     0.00216     0.00386    -0.00071     0.00210    -0.00109
  external pressure =        0.00 kB  Pullay stress =        0.00 kB
 VOLUME and BASIS-vectors are now :
 -----------------------------------------------------------------------------
  energy-cutoff  :      600.00
  volume of cell :     1939.17
      direct lattice vectors                 reciprocal lattice vectors
    12.129760000  0.000000000  0.000000000     0.082441862 -0.000000000 -0.000000000
     0.000000000 12.331460000 -0.000000000    -0.000000000  0.081093399  0.000000000
     0.000000000 -0.000000000 12.964280000    -0.000000000  0.000000000  0.077135020
  length of vectors
    12.129760000 12.331460000 12.964280000     0.082441862  0.081093399  0.077135020

VASP's OUTCAR for Se2Br2 gas, relaxed in r2SCAN+D3(BJ)
  FREE ENERGIE OF THE ION-ELECTRON SYSTEM (eV)
  ---------------------------------------------------
  free  energy   TOTEN  =       -55.19799656 eV
  energy  without entropy=      -55.19799656  energy(sigma->0) =      -55.19799656
 Edisp (eV)   -0.05019
  in kB      -0.01244    -0.01366    -0.01304    -0.00159    -0.00148    -0.00031
  external pressure =       -0.01 kB  Pullay stress =        0.00 kB
 VOLUME and BASIS-vectors are now :
 -----------------------------------------------------------------------------
  energy-cutoff  :      600.00
  volume of cell :     2833.65
      direct lattice vectors                 reciprocal lattice vectors
    12.835040000  0.000000000  0.000000000     0.077911717 -0.000000000 -0.000000000
     0.000000000 14.410690000  0.000000000     0.000000000  0.069392930 -0.000000000
     0.000000000  0.000000000 15.320170000     0.000000000 -0.000000000  0.065273427
  length of vectors
    12.835040000 14.410690000 15.320170000     0.077911717  0.069392930  0.065273427

VASP's OUTCAR for Se2Br2 gas, relaxed in r2SCAN+D4
  FREE ENERGIE OF THE ION-ELECTRON SYSTEM (eV)
  ---------------------------------------------------
  free  energy   TOTEN  =       -55.19116829 eV
  energy  without entropy=      -55.19116829  energy(sigma->0) =      -55.19116829
  Edisp (eV):   -0.04336
  in kB      -0.01225    -0.01353    -0.01355    -0.00174    -0.00169    -0.00014
  external pressure =       -0.01 kB  Pullay stress =        0.00 kB
 VOLUME and BASIS-vectors are now :
 -----------------------------------------------------------------------------
  energy-cutoff  :      600.00
  volume of cell :     2833.65
      direct lattice vectors                 reciprocal lattice vectors
    12.835040000  0.000000000 -0.000000000     0.077911717 -0.000000000 -0.000000000
     0.000000000 14.410690000  0.000000000    -0.000000000  0.069392930 -0.000000000
     0.000000000  0.000000000 15.320170000     0.000000000 -0.000000000  0.065273427
  length of vectors
    12.835040000 14.410690000 15.320170000     0.077911717  0.069392930  0.065273427

VASP's OUTCAR for Se2Br2 gas, relaxed in r2SCAN+rVV10
  FREE ENERGIE OF THE ION-ELECTRON SYSTEM (eV)
  ---------------------------------------------------
  free  energy   TOTEN  =       -53.97031311 eV
  energy  without entropy=      -53.97031311  energy(sigma->0) =      -53.97031311
  in kB      -0.00441     0.00276     0.01214    -0.00857     0.00033    -0.00079
  external pressure =        0.00 kB  Pullay stress =        0.00 kB
 VOLUME and BASIS-vectors are now :
 -----------------------------------------------------------------------------
  energy-cutoff  :      600.00
  volume of cell :     2833.65
      direct lattice vectors                 reciprocal lattice vectors
    12.835040000  0.000000000 -0.000000000     0.077911717 -0.000000000 -0.000000000
     0.000000000 14.410690000 -0.000000000    -0.000000000  0.069392930 -0.000000000
     0.000000000  0.000000000 15.320170000     0.000000000  0.000000000  0.065273427
  length of vectors
    12.835040000 14.410690000 15.320170000     0.077911717  0.069392930  0.065273427
